# More states and competing phases in DFT: CaSm5Po4P3

DFT here is VASP in r²SCAN+rVV10.

S198, as DFT relaxed it:
P1; a 7.460, b 8.680, c 12.973, α 90.0, β 94.5, γ 106.9
Ca 0.974 0.997 0.502
Ca 0.986 0.496 0.495
Sm 0.535 0.646 0.626
Sm 0.425 0.847 0.371
Sm 0.112 0.794 0.765
Sm 0.847 0.699 0.232
Sm 0.256 0.565 0.087
Sm 0.534 0.125 0.624
Sm 0.425 0.368 0.373
Sm 0.107 0.264 0.762
Sm 0.853 0.229 0.236
Sm 0.704 0.928 0.910
Po 0.980 0.746 0.998
Po 0.561 0.899 0.142
Po 0.399 0.594 0.855
Po 0.143 0.036 0.280
Po 0.979 0.247 0.998
Po 0.551 0.380 0.139
Po 0.409 0.113 0.859
Po 0.817 0.457 0.718
P 0.131 0.535 0.290
P 0.691 0.675 0.429
P 0.269 0.818 0.568
P 0.828 0.958 0.707
P 0.684 0.172 0.426
P 0.275 0.321 0.571
Ca has 6 Po/P at 2.93–3.23 Å; Sm has 6 Po/P at 2.84–3.28 Å.

The relaxation of S198 on the coarser k-mesh, printed by the script:
step   energy/eV  volume/Å³  force/(eV/Å)  pressure/GPa  cycles
   1  -879.47611    724.308        1.2049         7.888       8
   2  -879.78335    735.994        1.2588          6.77      12
   3  -880.57728    755.385        0.9635         4.685      12
   4  -881.01487    765.218        0.7274         3.486      11
   5  -881.33846     773.16        0.4939          2.35      10
   6  -881.58686    792.908        0.2912         0.674      11
   7  -881.58784    799.587        0.4912         0.043      11
   8  -881.58346    804.248        0.4015        -0.217      11
   9  -881.57131    803.288        0.5115        -0.087      11
  10  -881.57857    801.404        0.5388         0.026      10
  11  -881.57387    799.155        0.5132         0.128      10
  12  -881.57054    804.169        0.3754        -0.041      11
  13  -881.55692    802.038        0.4448        -0.112      10
  14  -881.56364    801.718         0.348         0.061      10
  15  -881.61907    801.264        0.3612         0.005      10
  16  -881.62027    802.321        0.3311        -0.005      10
  17  -881.60641    799.966        0.2723         -0.02      12
  18  -881.59516    800.915        0.5117          0.03      11
  19  -881.62458    799.647        0.2617         0.072      10
  20  -881.64377    801.232         0.167        -0.007      11
  21  -881.64948    801.275        0.1113        -0.017      11
  22  -881.64933    800.759        0.1116         0.041      10
  23  -881.65216    801.017        0.0937         0.015      11
  24  -881.65173    800.349        0.1061         0.029      11
  25  -881.65478     801.07        0.0418         0.014      11
  26  -881.65503    800.827        0.0289         0.013      12

VASP's OSZICAR for S198, on the final 5×4×3 k-mesh:
       N       E                     dE             d eps       ncg     rms          rms(c)
DAV:   1    -0.881670478249E+03   -0.88167E+03   -0.72070E+00 14744   0.125E+01    0.229E+00
DAV:   2    -0.881673688859E+03   -0.32106E-02   -0.73185E-01 18896   0.433E+00    0.239E+00
DAV:   3    -0.881669442142E+03    0.42467E-02   -0.10924E-01 19264   0.135E+00    0.190E+00
DAV:   4    -0.881673350065E+03   -0.39079E-02   -0.16048E-02 18216   0.800E-01    0.713E-01
DAV:   5    -0.881671188545E+03    0.21615E-02   -0.14449E-02 18496   0.414E-01    0.259E-01
DAV:   6    -0.881671485611E+03   -0.29707E-03   -0.36708E-03 18008   0.232E-01    0.112E-01
DAV:   7    -0.881671492881E+03   -0.72703E-05   -0.25598E-04 14616   0.627E-02    0.102E-01
DAV:   8    -0.881671471940E+03    0.20941E-04   -0.85517E-05 14168   0.384E-02    0.391E-02
DAV:   9    -0.881671477117E+03   -0.51772E-05   -0.47007E-05 12504   0.375E-02
   1 F= -.88167148E+03 E0= -.88166777E+03  d E =-.742123E-02

S199, as DFT relaxed it:
Pm; a 7.393, b 4.270, c 25.887, α 90.0, β 96.4, γ 90.0
Ca 1a 0.655 0.000 0.914
Ca 1b 0.122 0.500 0.918
Sm 1b 0.028 0.500 0.513
Sm 1b 0.591 0.500 0.220
Sm 1a 0.334 0.000 0.060
Sm 1b 0.423 0.500 0.798
Sm 1b 0.631 0.500 0.353
Sm 1a 0.836 0.000 0.630
Sm 1a 0.083 0.000 0.222
Sm 1b 0.877 0.500 0.054
Sm 1a 0.928 0.000 0.796
Sm 1a 0.139 0.000 0.357
Po 1b 0.220 0.500 0.142
Po 1b 0.497 0.500 0.990
Po 1a 0.555 0.000 0.717
Po 1b 0.343 0.500 0.431
Po 1a 0.722 0.000 0.137
Po 1b 0.067 0.500 0.713
Po 1a 0.237 0.000 0.584
Po 1a 0.820 0.000 0.430
P 1b 0.783 0.500 0.855
P 1b 0.742 0.500 0.567
P 1a 0.444 0.000 0.283
P 1a 0.281 0.000 0.857
P 1a 0.003 0.000 0.998
P 1b 0.942 0.500 0.284
Ca has 6 Po/P at 2.84–3.22 Å; Sm has 6 Po/P at 2.66–3.36 Å.

The relaxation of S199 on the coarser k-mesh, printed by the script:
step   energy/eV  volume/Å³  force/(eV/Å)  pressure/GPa  cycles
   1   -870.3314    732.078        7.2052         8.793      14
   2  -870.57956    746.816        7.1701         7.668      16
   3  -872.56771     765.48        5.8575         5.017      15
   4  -873.57744    773.516        5.3011         3.954      17
   5  -874.75702    781.022        4.5311         3.242      15
   6  -875.56205    787.458        3.9813         2.769      17
   7  -876.69916     800.39        2.5904         1.659      15
   8  -877.34097    805.693        1.8478         1.045      16
   9  -877.56672     808.33         1.566         0.744      16
  10  -877.88712    812.591        0.5652         0.176      15
  11  -877.97655    813.195        0.2453        -0.001      14
  12  -877.96171    815.035         0.423        -0.058      15
  13  -878.00131    813.363        0.1057        -0.052      15
  14  -878.00293    812.215        0.0811         0.062      15
  15  -878.00653    812.199        0.0483         0.045      15
  16  -878.00611     812.29        0.0651         0.026      17
  17  -878.00755    812.215        0.0193         0.047      20

VASP's OSZICAR for S199, on the final 8×5×2 k-mesh:
       N       E                     dE             d eps       ncg     rms          rms(c)
DAV:   1    -0.881618088673E+03   -0.88162E+03   -0.12670E+01 21928   0.170E+01    0.548E+00
DAV:   2    -0.905585528768E+03   -0.23967E+02   -0.51454E+01 24064   0.208E+01    0.163E+01
DAV:   3    -0.877363955926E+03    0.28222E+02   -0.49248E+01 23088   0.189E+01    0.417E+00
DAV:   4    -0.878396710610E+03   -0.10328E+01   -0.97254E+00 24432   0.744E+00    0.341E+00
DAV:   5    -0.878383352901E+03    0.13358E-01   -0.10936E+00 24520   0.306E+00    0.321E+00
DAV:   6    -0.878186076882E+03    0.19728E+00   -0.28503E-01 24096   0.149E+00    0.259E+00
DAV:   7    -0.877993490710E+03    0.19259E+00   -0.12501E+00 23760   0.259E+00    0.110E+00
DAV:   8    -0.878002908573E+03   -0.94179E-02   -0.40453E-01 24592   0.183E+00    0.819E-01
DAV:   9    -0.877980074075E+03    0.22834E-01   -0.77378E-02 23472   0.869E-01    0.407E-01
DAV:  10    -0.877980008384E+03    0.65691E-04   -0.24605E-02 23736   0.591E-01    0.253E-01
DAV:  11    -0.877979386776E+03    0.62161E-03   -0.75720E-03 24152   0.255E-01    0.103E-01
DAV:  12    -0.877979274399E+03    0.11238E-03   -0.19020E-03 22664   0.167E-01    0.658E-02
DAV:  13    -0.877979283862E+03   -0.94636E-05   -0.52057E-04 22352   0.714E-02    0.235E-02
DAV:  14    -0.877979282053E+03    0.18093E-05   -0.10814E-04 18080   0.487E-02    0.134E-02
DAV:  15    -0.877979278135E+03    0.39179E-05   -0.41313E-05 15824   0.236E-02
   1 F= -.87797928E+03 E0= -.87794998E+03  d E =-.585948E-01

S117, as DFT relaxed it:
P1; a 4.217, b 7.481, c 25.505, α 84.9, β 89.8, γ 90.0
Ca 0.537 0.310 0.928
Ca 0.037 0.811 0.928
Sm 0.542 0.657 0.629
Sm 0.030 0.395 0.223
Sm 0.534 0.608 0.051
Sm 0.039 0.514 0.806
Sm 0.028 0.366 0.361
Sm 0.544 0.130 0.627
Sm 0.530 0.894 0.223
Sm 0.034 0.108 0.051
Sm 0.539 0.011 0.806
Sm 0.526 0.871 0.361
Po 0.032 0.751 0.138
Po 0.542 0.365 0.725
Po 0.045 0.414 0.577
Po 0.025 0.674 0.432
Po 0.532 0.251 0.138
Po 0.041 0.874 0.712
Po 0.044 0.918 0.560
Po 0.527 0.174 0.435
P 0.038 0.163 0.861
P 0.035 0.456 0.998
P 0.528 0.546 0.283
P 0.538 0.666 0.861
P 0.535 0.955 0.998
P 0.028 0.047 0.282
Ca has 6 P at 2.98–3.06 Å; Sm has 6 or 7 Po/P at 2.81–3.51 Å.

The relaxation of S117 on the coarser k-mesh, printed by the script:
step   energy/eV  volume/Å³  force/(eV/Å)  pressure/GPa  cycles
   1  -871.32584    733.227        6.4869         8.474      17
   2  -871.67851    747.961        6.3966         7.376      16
   3  -872.68128    755.637        5.9457         6.217      13
   4  -873.90665    765.498        4.8812         4.816      15
   5  -875.16223     777.94        4.2775         3.526      16
   6  -876.13741    779.146          3.95         3.188      12
   7  -877.26402    789.389        3.0396         2.111      13
   8  -878.10545    802.441        2.3208         1.226      12
   9  -878.66835      804.8        1.4404          0.54      14
  10  -878.98845    807.605        0.8201         0.187      14
  11  -879.08317    810.571          0.73        -0.129      13
  12  -879.12926    810.856        0.4916        -0.375      12
  13  -879.19822    805.242        0.3085          -0.1      11
  14  -879.20368    803.033        0.2723         0.007      10
  15  -879.22478     802.83        0.1811         0.042      10
  16  -879.22014    801.994           0.2         0.077      12
  17  -879.22985    802.914         0.126         0.025      11
  18  -879.22998    802.459        0.1012         0.028      13
  19  -879.23339    802.688        0.0728         0.023      13
  20  -879.23382    802.669        0.0476         0.028      14
  21  -879.23445     802.51        0.0307         0.036      15
  22  -879.53966     802.51        0.0895        -0.004      18
  23   -879.3761    786.557        0.6187         0.855      12
  24  -879.49069    800.126        0.3721         0.014      13
  25  -879.51454    799.306        0.3588         0.207      12
  26  -879.48048    798.102         0.395         0.252      12
  27   -879.5342    801.782        0.3059             0      12
  28    -879.548    799.739         0.336          0.17      10
  29  -879.53077    799.269        0.2723         0.091      13
  30  -879.50703    801.802        0.4974         0.004      12
  31  -879.54521    800.518         0.328         0.122      13
  32  -879.50349    803.443        0.5969         -0.09      12
  33  -879.55402    799.869        0.2081         0.069      13
  34  -879.55794    802.222        0.1828        -0.027      12
  35  -879.55351    799.528        0.1666         0.157      13
  36  -879.18186    802.222         0.177         0.007      17
  37  -879.06116    818.367        0.4772        -0.853      13
  38  -879.16397    802.166        0.3049         0.154      10
  39  -879.14625    798.895        0.3651           0.2      10
  40  -879.16125    805.339        0.4003        -0.175      10
  41  -879.17164    803.506        0.4615         -0.03      10
  42  -879.17812    801.535        0.3384         0.102      11
  43  -879.10686    797.443        0.4996         0.414      11
  44  -879.16958    804.323        0.5213        -0.088      11
  45  -879.20715    805.178        0.3493        -0.136      11
  46  -879.19997    800.785        0.2115         0.128      10
  47  -879.19111    799.654        0.4315         0.189      11
  48  -879.21593    802.897        0.2877         0.029      10
  49  -879.20371    801.293        0.3559         0.105      10
  50   -879.2063    801.249        0.2993         0.057      10
  51  -879.22383    803.666        0.1967        -0.074      12
  52  -879.22641    801.168        0.1385         0.106      12
  53  -879.23178     802.35        0.1231         0.026      11
  54  -879.23371     802.85        0.0485         -0.03      12
  55   -879.2342    801.667        0.0454         0.064      12
  56  -879.23466    802.543        0.0347         0.034      13
  57  -879.54257    802.543        0.1061        -0.029      17
  58  -879.41421    786.593        0.5287         0.871      11
  59  -879.49502    800.033        0.3896         0.001      13
  60  -879.53075    799.961        0.3335         0.161      12
  61  -879.51661    801.466        0.3782         0.031      12
  62  -879.50938    802.312        0.3089        -0.042      12
  63  -879.54732    798.737        0.2928         0.188      12
  64  -879.50646    799.217         0.366         0.119      12
  65  -879.45224    805.032        0.4993        -0.159      12
  66  -879.53191     803.71        0.2742        -0.078      12
  67  -879.55385    800.826        0.3128         0.041      11
  68  -879.55281     802.69        0.2129        -0.027      12
  69  -879.56365    803.102        0.1759        -0.109      12
  70  -879.56347    798.486        0.1571         0.253      13
  71  -879.56887     801.71        0.1597        -0.013      11
  72  -879.56757     802.56        0.1438        -0.077      11
  73  -879.57439    800.426        0.0757         0.096      12
  74  -879.57321    801.617        0.0889         0.033      11
  75  -879.57546     801.67        0.0706        -0.004      12
  76   -879.5752    801.274        0.0739         0.046      13
  77  -879.57631    801.603        0.0426         0.037      12
  78  -879.57649    801.068        0.0503         0.057      13
  79  -879.57687     801.45        0.0142         0.033      14

VASP's OSZICAR for S117, on the final 6×3×1 k-mesh:
       N       E                     dE             d eps       ncg     rms          rms(c)
DAV:   1    -0.888572438957E+03   -0.88857E+03   -0.37510E+01  5805   0.182E+01    0.985E+00
DAV:   2    -0.104621458737E+04   -0.15764E+03   -0.54693E+02  6585   0.352E+01    0.360E+01
DAV:   3    -0.871651118506E+03    0.17456E+03   -0.29100E+02  6255   0.329E+01    0.814E+00
DAV:   4    -0.881067242742E+03   -0.94161E+01   -0.90195E+01  6225   0.163E+01    0.550E+00
DAV:   5    -0.880768633704E+03    0.29861E+00   -0.76581E+00  6165   0.705E+00    0.411E+00
DAV:   6    -0.880290233976E+03    0.47840E+00   -0.99818E-01  6360   0.254E+00    0.322E+00
DAV:   7    -0.879799348582E+03    0.49089E+00   -0.53808E-01  6180   0.207E+00    0.218E+00
DAV:   8    -0.879583762895E+03    0.21559E+00   -0.71178E-01  5955   0.245E+00    0.124E+00
DAV:   9    -0.879583460058E+03    0.30284E-03   -0.26058E-01  6150   0.147E+00    0.574E-01
DAV:  10    -0.879580227135E+03    0.32329E-02   -0.32324E-02  6165   0.578E-01    0.353E-01
DAV:  11    -0.879578263924E+03    0.19632E-02   -0.95922E-03  5835   0.323E-01    0.144E-01
DAV:  12    -0.879577967878E+03    0.29605E-03   -0.36715E-03  6225   0.172E-01    0.701E-02
DAV:  13    -0.879578035626E+03   -0.67748E-04   -0.94740E-04  5970   0.995E-02    0.573E-02
DAV:  14    -0.879577972112E+03    0.63514E-04   -0.34548E-04  5565   0.665E-02    0.293E-02
DAV:  15    -0.879577965380E+03    0.67315E-05   -0.12776E-04  5265   0.373E-02    0.136E-02
DAV:  16    -0.879577961817E+03    0.35633E-05   -0.22383E-05  4140   0.200E-02
   1 F= -.87957796E+03 E0= -.87957688E+03  d E =-.217145E-02

S127, as DFT relaxed it:
Pm; a 7.358, b 4.311, c 26.056, α 90.0, β 90.0, γ 90.0
Ca 1a 0.283 0.000 0.063
Ca 1b 0.791 0.500 0.063
Sm 1a 0.948 0.000 0.496
Sm 1a 0.945 0.000 0.788
Sm 1a 0.617 0.000 0.946
Sm 1b 0.456 0.500 0.181
Sm 1a 0.949 0.000 0.659
Sm 1b 0.105 0.500 0.335
Sm 1b 0.452 0.500 0.762
Sm 1b 0.121 0.500 0.941
Sm 1a 0.954 0.000 0.184
Sm 1b 0.442 0.500 0.498
Po 1b 0.767 0.500 0.862
Po 1a 0.298 0.000 0.267
Po 1a 0.290 0.000 0.575
Po 1b 0.777 0.500 0.576
Po 1a 0.304 0.000 0.856
Po 1b 0.778 0.500 0.265
Po 1a 0.282 0.000 0.418
Po 1b 0.777 0.500 0.420
P 1b 0.121 0.500 0.129
P 1b 0.451 0.500 0.997
P 1b 0.089 0.500 0.722
P 1a 0.620 0.000 0.128
P 1a 0.958 0.000 0.994
P 1a 0.644 0.000 0.722
Ca has 6 P at 2.97–3.06 Å; Sm has 6 Po/P at 2.78–3.48 Å.

The relaxation of S127 on the coarser k-mesh, printed by the script:
step   energy/eV  volume/Å³  force/(eV/Å)  pressure/GPa  cycles
   1  -874.34495    743.254        7.0946         7.965      20
   2   -874.7169    758.198        7.1478         6.659      25
   3  -875.88829    776.771        6.1168         4.575      19
   4  -876.62751    783.177        5.1152         3.424      13
   5   -877.4998     792.69        3.7058         2.507      13
   6  -878.09919     808.79        2.9229         1.488      13
   7  -878.48412    818.559        2.5226         0.798      12
   8  -878.85847    831.399        1.5528        -0.304      13
   9   -878.9937    838.686        0.3047         -0.72      11
  10  -878.99669    831.694        0.3405        -0.285      11
  11  -879.02325    825.389        0.2534         0.116      12
  12  -879.04745    826.912        0.3204         0.006      12
  13  -879.08358    828.346        0.1223        -0.082      11
  14  -879.07769    826.558        0.1413         0.033      11
  15  -879.08044    826.109        0.1393         0.063      12
  16  -879.08536    825.949        0.1276         0.051      12
  17  -879.08978    826.355        0.1085         0.029      13
  18  -879.08111    827.153        0.2119         0.006      12
  19  -879.08898    826.919        0.1074        -0.034      12
  20  -879.09499      826.3        0.0557          0.03      12
  21  -879.09576    826.571        0.0409         0.007      13
  22  -879.09626    826.472         0.021         0.036      14

VASP's OSZICAR for S127, on the final 6×3×1 k-mesh:
       N       E                     dE             d eps       ncg     rms          rms(c)
DAV:   1    -0.880288159594E+03   -0.88029E+03   -0.14475E+01  5184   0.169E+01    0.389E+00
DAV:   2    -0.879460664928E+03    0.82749E+00   -0.31308E+00  5712   0.752E+00    0.231E+00
DAV:   3    -0.879386389285E+03    0.74276E-01   -0.12684E+00  5800   0.342E+00    0.169E+00
DAV:   4    -0.879397074992E+03   -0.10686E-01   -0.19109E-01  5832   0.162E+00    0.110E+00
DAV:   5    -0.879399164337E+03   -0.20893E-02   -0.78151E-02  5920   0.840E-01    0.280E-01
DAV:   6    -0.879396722373E+03    0.24420E-02   -0.19157E-02  5760   0.558E-01    0.175E-01
DAV:   7    -0.879396850992E+03   -0.12862E-03   -0.33792E-03  5712   0.160E-01    0.159E-01
DAV:   8    -0.879396920615E+03   -0.69623E-04   -0.33918E-04  4152   0.670E-02    0.143E-01
DAV:   9    -0.879396854820E+03    0.65795E-04   -0.16186E-04  5336   0.574E-02    0.389E-02
DAV:  10    -0.879396849792E+03    0.50284E-05   -0.75167E-05  3904   0.323E-02
   1 F= -.87939685E+03 E0= -.87939685E+03  d E =-.196494E-12

S283, as DFT relaxed it:
P1; a 4.290, b 4.292, c 25.320, α 89.9, β 89.9, γ 60.0
Ca 0.598 0.178 0.073
Sm 0.262 0.841 0.368
Sm 0.267 0.846 0.779
Sm 0.932 0.512 0.950
Sm 0.263 0.843 0.195
Sm 0.270 0.836 0.640
Po 0.600 0.179 0.863
Po 0.596 0.176 0.281
Po 0.928 0.507 0.439
Po 0.603 0.172 0.568
P 0.930 0.510 0.141
P 0.265 0.845 0.003
P 0.935 0.513 0.719
Ca has 6 P at 3.01–3.04 Å; Sm has 6 Po/P at 2.83–3.31 Å.

The relaxation of S283 on the coarser k-mesh, printed by the script:
step   energy/eV  volume/Å³  force/(eV/Å)  pressure/GPa  cycles
   1  -436.35008    364.978        6.6512         8.701      26
   2  -436.57839    372.325        6.6482         7.214      14
   3  -437.89561    381.047        4.7734         4.288      14
   4   -438.6776    389.318        3.5513         2.784      15
   5  -439.45899     399.71        2.1585         0.972      14
   6  -439.78917    402.517         1.334         0.334      12
   7  -439.93587    408.229        0.4375        -0.385      12
   8  -439.95865    404.106        0.3349         -0.15      11
   9  -439.98122     404.61        0.2212        -0.106      11
  10  -439.98267     404.06        0.1596         0.007      10
  11  -439.99127    403.757        0.1141         0.027      11
  12  -439.99299    403.826        0.0646         0.001      11
  13  -439.99441    403.828        0.0129        -0.004      12

VASP's OSZICAR for S283, on the final 6×6×1 k-mesh:
       N       E                     dE             d eps       ncg     rms          rms(c)
DAV:   1    -0.444834022938E+03   -0.44483E+03   -0.18220E+01  5960   0.208E+01    0.726E+00
DAV:   2    -0.518825058626E+03   -0.73991E+02   -0.29681E+02  5752   0.332E+01    0.249E+01
DAV:   3    -0.438485532151E+03    0.80340E+02   -0.30723E+02  6008   0.376E+01    0.479E+00
DAV:   4    -0.440814613485E+03   -0.23291E+01   -0.20132E+01  5840   0.140E+01    0.357E+00
DAV:   5    -0.440579553017E+03    0.23506E+00   -0.13528E+00  6128   0.543E+00    0.283E+00
DAV:   6    -0.440330005306E+03    0.24955E+00   -0.34261E-01  5984   0.232E+00    0.222E+00
DAV:   7    -0.440139553624E+03    0.19045E+00   -0.37392E-01  5896   0.197E+00    0.133E+00
DAV:   8    -0.440061471226E+03    0.78082E-01   -0.26966E-01  5960   0.165E+00    0.670E-01
DAV:   9    -0.440044161240E+03    0.17310E-01   -0.70168E-02  6032   0.117E+00    0.347E-01
DAV:  10    -0.440035829587E+03    0.83317E-02   -0.29246E-02  5928   0.611E-01    0.177E-01
DAV:  11    -0.440033808767E+03    0.20208E-02   -0.97808E-03  5984   0.393E-01    0.156E-01
DAV:  12    -0.440030744721E+03    0.30640E-02   -0.26136E-03  5640   0.245E-01    0.936E-02
DAV:  13    -0.440029398727E+03    0.13460E-02   -0.22410E-03  5648   0.154E-01    0.746E-02
DAV:  14    -0.440027685934E+03    0.17128E-02   -0.15204E-03  5480   0.198E-01    0.460E-02
DAV:  15    -0.440027177532E+03    0.50840E-03   -0.20278E-03  5704   0.135E-01    0.279E-02
DAV:  16    -0.440027044768E+03    0.13276E-03   -0.81689E-04  5312   0.849E-02    0.181E-02
DAV:  17    -0.440026976906E+03    0.67861E-04   -0.17914E-04  5120   0.584E-02    0.124E-02
DAV:  18    -0.440026958483E+03    0.18424E-04   -0.12512E-04  4640   0.425E-02    0.674E-03
DAV:  19    -0.440026965030E+03   -0.65470E-05   -0.65610E-05  4064   0.274E-02    0.605E-03
DAV:  20    -0.440026965362E+03   -0.33182E-06   -0.42223E-06  3264   0.158E-02
   1 F= -.44002697E+03 E0= -.44002696E+03  d E =-.181041E-04
